# Phonons of S43 in DFT: K2CrPdO5

Calculated with VASP (r²SCAN+rVV10) and phonopy.

## The displacements

| Run | Atom | Displacement (Å) | Energy above the undisplaced cell (meV) | Restoring force over displacement (eV/Å²) | Electronic steps |
| --- | --- | --- | --- | --- | --- |
| 1 | O 1 | 0.0159 0.0121 −0.0000 | 6.00 | 26.507 | 18 |
| 2 | O 1 | −0.0001 0.0000 0.0200 | 0.76 | 3.870 | 18 |
| 3 | O 5 | 0.0159 0.0121 −0.0000 | 3.84 | 16.475 | 19 |
| 4 | O 5 | −0.0001 0.0000 0.0200 | 4.05 | 19.825 | 18 |
| 5 | O 9 | 0.0159 0.0121 −0.0000 | 2.05 | 7.367 | 19 |
| 6 | O 9 | −0.0001 0.0000 0.0200 | 7.09 | 36.098 | 18 |
| 7 | O 13 | 0.0159 0.0121 −0.0000 | 2.08 | 7.742 | 17 |
| 8 | O 13 | −0.0001 0.0000 0.0200 | 6.69 | 34.538 | 17 |
| 9 | O 17 | 0.0159 0.0121 −0.0000 | 3.53 | 14.309 | 19 |
| 10 | O 17 | −0.0159 0.0121 0.0000 | 3.30 | 13.559 | 21 |
| 11 | O 17 | −0.0001 0.0000 0.0200 | 2.08 | 6.995 | 19 |
| 12 | O 25 | 0.0159 0.0121 −0.0000 | 1.65 | 4.483 | 17 |
| 13 | O 25 | −0.0159 0.0121 0.0000 | 7.17 | 31.983 | 21 |
| 14 | O 25 | −0.0001 0.0000 0.0200 | 2.04 | 6.824 | 17 |
| 15 | O 27 | 0.0159 0.0121 −0.0000 | 1.91 | 6.562 | 18 |
| 16 | O 27 | −0.0159 0.0121 0.0000 | 5.80 | 25.815 | 18 |
| 17 | O 27 | −0.0001 0.0000 0.0200 | 3.15 | 11.720 | 22 |
| 18 | K 41 | 0.0159 0.0121 −0.0000 | 1.21 | 2.966 | 18 |
| 19 | K 41 | −0.0001 0.0000 0.0200 | 0.71 | 3.383 | 18 |
| 20 | K 43 | 0.0159 0.0121 −0.0000 | 0.93 | 1.768 | 18 |
| 21 | K 43 | −0.0001 0.0000 0.0200 | 0.62 | 3.397 | 18 |
| 22 | K 49 | 0.0159 0.0121 −0.0000 | 1.08 | 2.413 | 18 |
| 23 | K 49 | −0.0001 0.0000 0.0200 | 0.60 | 3.027 | 18 |
| 24 | K 53 | 0.0159 0.0121 −0.0000 | 1.53 | 4.574 | 18 |
| 25 | K 53 | −0.0001 0.0000 0.0200 | 0.34 | 1.815 | 18 |
| 26 | Cr 57 | 0.0159 0.0121 −0.0000 | 13.40 | 62.406 | 18 |
| 27 | Cr 57 | −0.0001 0.0000 0.0200 | 11.74 | 60.400 | 25 |
| 28 | Cr 59 | 0.0159 0.0121 −0.0000 | 12.77 | 60.642 | 18 |
| 29 | Cr 59 | −0.0001 0.0000 0.0200 | 12.02 | 60.106 | 21 |
| 30 | Pd 65 | 0.0159 0.0121 −0.0000 | 5.52 | 22.862 | 18 |
| 31 | Pd 65 | −0.0001 0.0000 0.0200 | 2.37 | 11.089 | 19 |
| 32 | Pd 69 | 0.0159 0.0121 −0.0000 | 4.60 | 20.305 | 18 |
| 33 | Pd 69 | −0.0001 0.0000 0.0200 | 3.48 | 16.361 | 18 |
| 34 | O 1 | −0.0159 −0.0121 0.0000 | 6.11 | 28.155 | 18 |
| 35 | O 1 | 0.0001 0.0000 −0.0200 | 0.78 | 3.880 | 22 |
| 36 | O 5 | −0.0159 −0.0121 0.0000 | 3.85 | 15.976 | 18 |
| 37 | O 5 | 0.0001 0.0000 −0.0200 | 4.07 | 20.794 | 17 |
| 38 | O 9 | −0.0159 −0.0121 0.0000 | 2.13 | 7.549 | 19 |
| 39 | O 9 | 0.0001 0.0000 −0.0200 | 6.77 | 33.268 | 18 |
| 40 | O 13 | −0.0159 −0.0121 0.0000 | 2.23 | 7.837 | 21 |
| 41 | O 13 | 0.0001 0.0000 −0.0200 | 6.55 | 31.627 | 17 |
| 42 | O 17 | −0.0159 −0.0121 0.0000 | 3.61 | 15.368 | 17 |
| 43 | O 17 | 0.0159 −0.0121 −0.0000 | 3.20 | 12.944 | 19 |
| 44 | O 17 | 0.0001 0.0000 −0.0200 | 1.91 | 7.029 | 19 |
| 45 | O 25 | −0.0159 −0.0121 0.0000 | 1.36 | 4.555 | 18 |
| 46 | O 25 | 0.0159 −0.0121 −0.0000 | 7.36 | 34.675 | 19 |
| 47 | O 25 | 0.0001 0.0000 −0.0200 | 1.87 | 6.734 | 18 |
| 48 | O 27 | −0.0159 −0.0121 0.0000 | 1.87 | 6.355 | 18 |
| 49 | O 27 | 0.0159 −0.0121 −0.0000 | 5.86 | 26.536 | 18 |
| 50 | O 27 | 0.0001 0.0000 −0.0200 | 2.75 | 11.853 | 18 |
| 51 | K 41 | −0.0159 −0.0121 0.0000 | 1.12 | 2.689 | 18 |
| 52 | K 41 | 0.0001 0.0000 −0.0200 | 0.62 | 3.203 | 36 |
| 53 | K 43 | −0.0159 −0.0121 0.0000 | 0.97 | 1.761 | 18 |
| 54 | K 43 | 0.0001 0.0000 −0.0200 | 0.75 | 3.566 | 21 |
| 55 | K 49 | −0.0159 −0.0121 0.0000 | 1.08 | 2.390 | 19 |
| 56 | K 49 | 0.0001 0.0000 −0.0200 | 0.60 | 3.061 | 16 |
| 57 | K 53 | −0.0159 −0.0121 0.0000 | 1.53 | 4.724 | 17 |
| 58 | K 53 | 0.0001 0.0000 −0.0200 | 0.46 | 2.052 | 18 |
| 59 | Cr 57 | −0.0159 −0.0121 0.0000 | 12.93 | 63.381 | 18 |
| 60 | Cr 57 | 0.0001 0.0000 −0.0200 | 11.77 | 57.199 | 20 |
| 61 | Cr 59 | −0.0159 −0.0121 0.0000 | 12.17 | 57.901 | 19 |
| 62 | Cr 59 | 0.0001 0.0000 −0.0200 | 12.54 | 62.485 | 17 |
| 63 | Pd 65 | −0.0159 −0.0121 0.0000 | 4.86 | 23.011 | 19 |
| 64 | Pd 65 | 0.0001 0.0000 −0.0200 | 2.15 | 11.316 | 18 |
| 65 | Pd 69 | −0.0159 −0.0121 0.0000 | 4.64 | 20.080 | 18 |
| 66 | Pd 69 | 0.0001 0.0000 −0.0200 | 3.10 | 16.546 | 20 |

## The run that the report quotes

```
DAV:  11    -0.786747415274E+03   -0.35255E-03   -0.17533E-02  8984   0.130E+00    0.397E-01
DAV:  12    -0.786746738503E+03    0.67677E-03   -0.28976E-03  8856   0.662E-01    0.232E-01
DAV:  13    -0.786746741014E+03   -0.25102E-05   -0.82948E-04  8760   0.238E-01    0.112E-01
DAV:  14    -0.786746798870E+03   -0.57856E-04   -0.39295E-04  8632   0.228E-01    0.894E-02
DAV:  15    -0.786746739116E+03    0.59754E-04   -0.13881E-04  7856   0.170E-01    0.378E-02
DAV:  16    -0.786746734186E+03    0.49295E-05   -0.32966E-05  6664   0.536E-02    0.236E-02
DAV:  17    -0.786746732935E+03    0.12513E-05   -0.94095E-06  4824   0.325E-02
   1 F= -.78674673E+03 E0= -.78674673E+03  d E =-.249127E-20
```

```
  FREE ENERGIE OF THE ION-ELECTRON SYSTEM (eV)
  ---------------------------------------------------
  free  energy   TOTEN  =      -786.74673294 eV

  energy  without entropy=     -786.74673294  energy(sigma->0) =     -786.74673294
 POSITION                                       TOTAL-FORCE (eV/Angst)
 -----------------------------------------------------------------------------------
      0.05367      4.08051      1.25828        -0.005192      0.000000      0.003748
      0.05367      9.52119      1.25828        -0.006176      0.000000      0.001973
     -0.13769      6.80085     12.59889         0.002179      0.000458      0.000989
     -0.13769      1.36017     12.59889         0.002179     -0.000458      0.000989
      0.37295      4.08051      9.20865         0.276919     -0.000000     -0.349782
      0.37295      9.52119      9.20865         0.004121      0.000000     -0.004002
     -0.45697      6.80085      4.64852         0.002505     -0.004126      0.001020
     -0.45697      1.36017      4.64852         0.002505      0.004126      0.001020
      0.97087      4.08051      6.62051        -0.241313     -0.000000     -0.662030
      0.97087      9.52119      6.62051        -0.001228      0.000000     -0.007190
     -1.05489      6.80085      7.23666        -0.000552     -0.003448     -0.008779
     -1.05489      1.36017      7.23666        -0.000552      0.003448     -0.008779
      4.88131      4.08051     13.61719         0.007801      0.000000      0.015469
     -2.29918      4.08051     13.63038         0.006358     -0.000000      0.015201
     -4.96533      6.80085      0.23998        -0.001919      0.000067      0.000792
      2.21516      6.80085      0.22679        -0.001919     -0.000067      0.000792
     -2.56051      5.44591     10.40287        -0.007262     -0.000990     -0.003323
      4.61997      5.44591     10.38968         0.000533     -0.000693     -0.004478
     -2.56051      8.15579     10.40287         0.000533      0.000693     -0.004478
     -2.56051      2.71511     10.40287        -0.007262      0.000990     -0.003323
      2.47649      5.43545      3.45430        -0.002742     -0.000700      0.008502
     -4.70399      5.43545      3.46749         0.001008      0.002127      0.005915
      2.47649      2.72557      3.45430        -0.002742      0.000700      0.008502
      2.47649      8.16625      3.45430         0.001008     -0.002127      0.005915
     -2.62023      8.16396      5.56163        -0.003790     -0.008130     -0.004409
     -2.62023      2.72328      5.56163        -0.000529     -0.008014     -0.004986
      5.07270      5.42918      2.07535         0.000048      0.000325     -0.008152
     -2.10779      5.42918      2.08853         0.000197      0.000265     -0.007895
      2.02377      2.70884     11.76864         0.001225     -0.006080      0.015413
      2.02377      8.14953     11.76864        -0.000068      0.000918      0.010290
     -4.64428      5.44362      8.30873         0.002262     -0.009371      0.003154
      2.53621      5.44362      8.29554        -0.044713     -0.065080     -0.103116
     -5.15671      5.45218     11.78182        -0.000068     -0.000918      0.010290
      2.02377      5.45218     11.76864         0.001225      0.006080      0.015413
      2.53621      2.71740      8.29554        -0.044713      0.065080     -0.103116
      2.53621      8.15808      8.29554         0.002262      0.009371      0.003154
      4.56026      5.43774      5.54844        -0.003790      0.008130     -0.004409
     -2.62023      5.43774      5.56163        -0.000529      0.008014     -0.004986
     -2.10779      8.17252      2.08853         0.000048     -0.000325     -0.008152
     -2.10779      2.73184      2.08853         0.000197     -0.000265     -0.007895
     -0.50047      9.52119     11.70995        -0.002567      0.000000     -0.003144
     -0.50047      4.08051     11.70995         0.004939     -0.000000     -0.015843
     -0.17849      6.80085      9.65713         0.006579     -0.012738      0.006002
     -0.17849      1.36017      9.65713         0.006579      0.012738      0.006002
      0.09447      4.08051      4.20004        -0.006588     -0.000000     -0.022300
      0.09447      9.52119      4.20004        -0.000382     -0.000000     -0.003636
      0.41645      1.36017      2.14722         0.003147     -0.000584     -0.002541
      0.41645      6.80085      2.14722         0.003147      0.000584     -0.002541
      5.10194      4.08051      7.95038        -0.001384     -0.000000      0.008470
     -2.07854      4.08051      7.96356        -0.001394     -0.000000      0.015838
     -5.18596      6.80085      5.90679         0.006573     -0.016166     -0.003949
      1.99453      6.80085      5.89361         0.006573      0.016166     -0.003949
      2.54669      4.08051      1.02976        -0.001055     -0.000000     -0.002882
     -4.63380      4.08051      1.04295        -0.000986     -0.000000     -0.001955
     -2.63070      6.80085     12.82741        -0.000035      0.000358     -0.006036
      4.54978      6.80085     12.81422        -0.000035     -0.000358     -0.006036
      1.49969      1.36017     12.56890        -0.019730      0.006942      0.000477
      1.49969      6.80085     12.56890        -0.019730     -0.006942      0.000477
      1.60332      4.08051      8.10296         0.035436     -0.000000      1.255621
      1.60320      9.52119      8.12296        -0.004971     -0.000000      0.012587
     -1.68722      6.80085      5.73421         0.001689      0.003622      0.000939
     -1.68722      1.36017      5.73421         0.001689     -0.003622      0.000939
     -1.58371      9.52119      1.28827         0.018909     -0.000000     -0.019771
     -1.58371      4.08051      1.28827         0.018168     -0.000000     -0.021651
     -3.43800      6.80085      2.84481        -0.018869     -0.001852     -0.006341
      3.74249      6.80085      2.83162        -0.018869      0.001852     -0.006341
      3.35398      4.08051     11.01236         0.013634      0.000000      0.004741
     -3.82650      4.08051     11.02555         0.021429      0.000000      0.003533
     -3.59781      6.80085      9.43011         0.006081      0.007037     -0.010850
      3.58268      6.80085      9.41692         0.006081     -0.007037     -0.010850
      3.51379      4.08051      4.42706         0.000348     -0.000000      0.008114
     -3.66670      4.08051      4.44025        -0.002461     -0.000000      0.011611
 -----------------------------------------------------------------------------------
    total drift:                                0.004907     -0.000000     -0.002263
```

## Frequencies at the wave vectors that the supercell holds, in THz

(0.500, 0.500, 0.000): 1.76 1.76 2.00 2.00 2.18 2.18 2.44 2.44 2.57 2.57 2.60 2.60 2.95 2.95 3.01 3.01 3.09 3.09 3.28 3.28 3.36 3.36 3.60 3.60 3.61 3.61 3.84 3.84 3.88 3.88 4.14 4.14 4.27 4.27 4.52 4.52 4.63 4.63 4.73 4.73 4.85 4.85 5.41 5.41 5.66 5.66 5.83 5.83 5.94 5.94 6.05 6.05 6.38 6.38 6.41 6.41 6.66 6.66 6.69 6.69 7.89 7.89 7.96 7.96 10.10 10.10 10.41 10.41 10.60 10.60 10.67 10.67 11.44 11.44 11.55 11.55 12.04 12.04 12.17 12.17 12.74 12.74 13.06 13.06 15.19 15.19 15.36 15.36 17.52 17.52 17.56 17.56 25.93 25.93 25.95 25.95 27.24 27.24 27.49 27.49 27.64 27.64 28.17 28.17 28.37 28.37 28.74 28.74

Further known sources of error: the phonons' missing dipole–dipole term.
